# The study of a defect for F2-1: K3AgSe2O6

Its self-consistent runs, the preliminary ones and those for corrections included. Energies and band edges depend on the cutoff and k-points, and different programs and functionals share no zero. A gap that is reported also takes in k-points off these meshes
| Program | Functional | Cutoff (eV) | Cell | Å³/atom | k-points | Energy (eV) | Band edges on its mesh (eV) | Pressure (GPa) | Largest force (eV/Å) |
| --- | --- | --- | --- | --- | --- | --- | --- | --- | --- |
| Our DFT code | r2scan+rvv10 | 500 | K9Ag3Se6O18 | 17.364 | 10 | −79773.88256 | 5.3920 8.6098 | −0.215 | 0.1625 |
| Our DFT code | r2scan+rvv10 | 500 | K9Ag3Se6O18 | 17.355 | 10 | −79773.88545 | 5.4033 8.6214 | 0.008 | 0.0041 |
| Our DFT code | r2scan+rvv10 | 500 | K9Ag3Se6O18 | 17.355 | 38 | −79773.88545 | 5.4054 8.6458 | 0.008 | 0.0041 |
| Our DFT code | r2scan (the frozen core as stored) | 500 | K9Ag3Se6O18 | 17.355 | 10 | −79798.75089 | 5.4186 8.6745 | 0.919 | 0.0793 |
| Our DFT code | r2scan (the frozen core as stored) | 500 | K9Ag3Se6O18 | 17.355 | 38 | −79798.75088 | 5.4206 8.6984 | 0.919 | 0.0793 |
| Our DFT code | r2scan (the frozen core as stored) | 500 | K9Ag3Se6O18 | 17.355 | 38 | −79798.75088 | 5.4206 8.6984 |  |  |
| Our DFT code | hse06 (the frozen core as stored) | 500 | K9Ag3Se6O18 | 17.355 | 5 | −79660.75501 | 4.6496 9.1010 |  |  |
| Our DFT code | r2scan (the frozen core as stored) | 500 | K9Ag3Se6O18 | 17.355 | 18 | −79798.75091 | 5.4186 8.6745 | 0.919 | 0.0793 |
| VASP | r2scan | 420 | K9Ag3Se6O18 | 17.355 | 18 | −359.36718 |  | 0.615 | 0.2655 |
| VASP | r2scan+rvv10 | 420 | K9Ag3Se6O18 | 17.355 | 18 | −351.76283 |  | −0.241 | 0.3347 |
| Our DFT code | r2scan | 500 | K9Ag3Se6O18 | 17.355 | 10 | −79798.72387 | 5.4219 8.6776 | 0.948 | 0.0687 |
| Our DFT code | r2scan | 500 | K9Ag3Se6O18 | 17.355 | 38 | −79798.72387 | 5.4240 8.7015 | 0.948 | 0.0687 |
| Our DFT code | r2scan | 500 | K9Ag3Se6O18 | 17.355 | 10 | −79798.72387 | 5.4219 8.6776 |  |  |
| VASP | r2scan+rvv10 | 420 | Ag1 | 17.278 | 104 | −21.03347 |  | −1.804 | 0.0000 |
| VASP | r2scan+rvv10 | 420 | Ba1 | 65.100 | 47 | −26.19049 |  | −0.203 | 0.0000 |
| VASP | r2scan+rvv10 | 420 | K1 | 76.265 | 35 | −5.71510 |  | −0.081 | 0.0000 |
| VASP | r2scan+rvv10 | 420 | Se3 | 29.201 | 38 | −42.45748 |  | −0.683 | 0.0595 |
| Our DFT code | r2scan+rvv10 (spin) | 500 | Ag8Se4 | 20.184 | 16 | −82726.34736 | 12.5431 12.5680 | −2.023 | 0.0600 |
| Our DFT code | r2scan+rvv10 | 500 | Ag8Se4 | 19.613 | 18 | −82726.40066 | 13.0690 13.1214 | 0.034 | 0.0172 |
| Our DFT code | r2scan+rvv10 (spin) | 420 | Ag8Se4 | 19.613 | 36 | −82726.36260 | 13.0696 13.1229 | 0.031 | 0.0173 |
| Our DFT code | r2scan+rvv10 | 420 | Ag8Se4 | 19.613 | 36 | −82726.36260 | 13.0696 13.1229 | 0.031 | 0.0173 |
| Our DFT code | r2scan+rvv10 | 500 | Ag8Se4 | 19.613 | 81 | −82726.39840 | 13.0692 13.1228 | 0.032 | 0.0170 |
| Our DFT code | r2scan+rvv10 (spin) | 420 | Ag8Se4 | 19.613 | 36 | −82724.57159 |  | 0.817 | 0.1210 |
| Our DFT code | r2scan+rvv10 (spin) | 500 | K8Se4O16 | 17.061 | 10 | −43335.81818 | 2.9728 7.6237 | −1.214 | 0.2167 |
| Our DFT code | r2scan+rvv10 | 500 | K8Se4O16 | 16.378 | 8 | −43335.89554 | 3.3177 8.0966 | 0.007 | 0.0365 |
| Our DFT code | r2scan+rvv10 | 500 | K8Se4O16 | 16.378 | 24 | −43335.89564 | 3.3177 8.0966 | 0.007 | 0.0366 |
| Our DFT code | r2scan+rvv10 (spin) | 500 | Ba2Se2O6 | 17.486 | 22 | −26293.12629 | 6.0657 10.5123 | −1.164 | 0.1004 |
| Our DFT code | r2scan+rvv10 | 500 | Ba2Se2O6 | 17.068 | 14 | −26293.14339 | 6.3215 10.7609 | 0.019 | 0.0147 |
| Our DFT code | r2scan+rvv10 | 500 | Ba2Se2O6 | 17.068 | 73 | −26293.14340 | 6.3807 10.7211 | 0.019 | 0.0147 |
| Our DFT code | r2scan+rvv10 (spin) | 500 | K4Se2O6 | 18.960 | 14 | −20534.05189 | 3.6829 8.4823 | −0.993 | 0.0543 |
| Our DFT code | r2scan+rvv10 | 500 | K4Se2O6 | 18.372 | 8 | −20534.07514 | 3.8619 8.7183 | 0.001 | 0.0060 |
| Our DFT code | r2scan+rvv10 | 500 | K4Se2O6 | 18.372 | 36 | −20534.07511 | 3.9335 8.6769 | 0.001 | 0.0060 |

Its other runs
| Program | Run | Functional | Cutoff or basis | Atoms | k-mesh | Charge | Energy (eV) | Levels round the gap (eV) |
| --- | --- | --- | --- | --- | --- | --- | --- | --- |
| VASP | supercell | pbesol | 300 eV | 108 | one point |  | −540.80590 | 0.168 0.315 3.117 3.259 |
| VASP | supercell | pbesol | 300 eV | 108 | one point | +1 | −545.63737 | 0.373 0.533 3.319 3.470 |
| VASP | supercell | pbesol | 300 eV | 108 | one point | +1 | −545.58207 | 0.266 0.413 3.163 3.320 |
| VASP | supercell | pbesol | 300 eV | 108 | one point | +1 | −545.62957 | 0.309 0.457 3.237 3.405 |
| VASP | supercell | pbesol | 300 eV | 108 | one point | -1 | −540.35861 | 0.546 1.929 3.357 3.454 |
| VASP | supercell | pbesol | 300 eV | 108 | one point | -1 | −540.35888 | 0.545 1.942 3.358 3.457 |
| VASP | supercell | pbesol | 300 eV | 108 | one point | -1 | −540.36202 | 0.558 1.966 3.373 3.469 |
| VASP | supercell | pbesol | 300 eV | 108 | one point | -1 | −540.36229 | 0.558 1.940 3.366 3.466 |
| VASP | supercell | pbesol | 300 eV | 108 | one point | -1 | −540.35717 | 0.556 1.923 3.358 3.459 |
| VASP | supercell | pbesol | 300 eV | 108 | one point | +1 | −545.62669 | 0.319 0.463 3.245 3.414 |
| VASP | supercell | pbesol | 300 eV | 108 | one point |  | −542.42925 | 0.553 3.153 3.423 3.490; 0.395 0.581 3.223 3.466 |
| VASP | supercell | pbesol | 300 eV | 108 | one point |  | −542.67046 | 0.485 2.199 3.359 3.433; 0.409 0.499 2.595 3.379 |
| VASP | supercell | pbesol | 300 eV | 108 | one point |  | −542.42628 | 0.557 3.175 3.436 3.502; 0.402 0.584 3.244 3.477 |
| VASP | supercell | r2scan+rvv10 | 420 eV | 108 | one point |  | −1055.37116 | −0.252 −0.178 3.110 3.298 |
| VASP | supercell | r2scan+rvv10 | 420 eV | 108 | one point | +1 | −1079.54031 | −0.105 −0.012 3.249 3.463 |
| VASP | supercell | r2scan+rvv10 | 420 eV | 108 | one point | -1 | −1074.44295 | 0.106 1.817 3.405 3.535 |
| VASP | supercell | r2scan+rvv10 | 420 eV | 108 | one point |  | −1076.70630 | 0.022 1.931 3.410 3.483; 0.004 0.036 2.657 3.429 |
| VASP | supercell | pbesol | 300 eV | 108 | one point |  | −540.79975 | 0.177 0.302 3.100 3.244 |
